# A search for the easiest sulfiding for F1-1: K3Na7Li8Si6O3F36

Its self-consistent runs, the preliminary ones and those for corrections included. Energies and band edges depend on the cutoff and k-points, and different programs and functionals share no zero
| Program | Functional | Cutoff (eV) | Cell | Å³/atom | k-points | Energy (eV) | Pressure (GPa) | Largest force (eV/Å) |
| --- | --- | --- | --- | --- | --- | --- | --- | --- |
| VASP | r2scan+rvv10 (spin) | 500 | Li1F1 | 8.176 | 20 | −13.27824 |  | 0.0000 |
| VASP | r2scan+rvv10 | 600 | Li1F1 | 7.865 | 16 | −13.28396 | 0.098 | 0.0000 |
| VASP | r2scan+rvv10 | 600 | Li1F1 | 7.865 | 56 | −13.28395 | −0.220 | 0.0000 |
| VASP | r2scan+rvv10 (spin) | 500 | Na1F1 | 12.387 | 16 | −12.08489 |  | 0.0000 |
| VASP | r2scan+rvv10 | 600 | Na1F1 | 11.807 | 10 | −12.09076 | −0.020 | 0.0000 |
| VASP | r2scan+rvv10 | 600 | Na1F1 | 11.807 | 35 | −12.09080 | 0.127 | 0.0000 |
| VASP | r2scan+rvv10 (spin) | 500 | Si3O6 | 12.652 | 13 | −88.07432 |  | 0.0494 |
| VASP | r2scan+rvv10 | 600 | Si3O6 | 12.206 | 7 | −88.09408 | −0.076 | 0.0245 |
| VASP | r2scan+rvv10 | 600 | Si3O6 | 12.206 | 27 | −88.09413 | −0.070 | 0.0245 |
| VASP | r2scan+rvv10 (spin) | 500 | K4Si2F12 | 13.793 | 8 | −145.88964 |  | 0.0927 |
| VASP | r2scan+rvv10 | 600 | K4Si2F12 | 13.277 | 6 | −145.90133 | 0.106 | 0.0074 |
| VASP | r2scan+rvv10 | 600 | K4Si2F12 | 13.277 | 21 | −145.90154 | 0.073 | 0.0069 |
| VASP | r2scan+rvv10 | 600 | S1H2 | 650.000 | 1 | −14.82476 | −0.001 | 0.0001 |
| VASP | r2scan+rvv10 | 600 | S1H2 | 650.000 | 1 | −14.82476 | −0.001 | 0.0002 |
| VASP | r2scan+rvv10 | 600 | O1H2 | 650.000 | 1 | −15.06425 | −0.002 | 0.0013 |
| VASP | r2scan+rvv10 | 600 | O1H2 | 650.000 | 1 | −15.06426 | −0.002 | 0.0012 |
| VASP | r2scan+rvv10 (spin) | 500 | Li6Si3F18 | 9.631 | 10 | −193.22215 |  | 0.0430 |
| VASP | r2scan+rvv10 | 600 | Li6Si3F18 | 9.460 | 6 | −193.21027 | −0.025 | 0.0088 |
| VASP | r2scan+rvv10 | 600 | Li6Si3F18 | 9.460 | 19 | −193.21031 | −0.156 | 0.0083 |
| VASP | r2scan+rvv10 (spin) | 500 | K8S20Si8 | 26.645 | 4 | −333.27183 |  | 0.0710 |
| VASP | r2scan+rvv10 | 600 | K8S20Si8 | 25.296 | 3 | −333.40799 | 0.044 | 0.0187 |
| VASP | r2scan+rvv10 | 600 | K8S20Si8 | 25.296 | 10 | −333.43409 | 0.084 | 0.0194 |
